# The linear electro-optic effect: Dy5Al2N3F12, polymorph S1

The nominal charges in Dy5Al2N3F12 are Dy +3, Al +3, N -3 and F -1.

The modes are from r²SCAN+rVV10, and the response to a field from r²SCAN, in our DFT code. The log of the vibrations tells of the 4f electrons.

A field changes the inverse of ε∞ by r times the field, which is the linear electro-optic effect. In a field too fast for the crystal to change its shape, r has two parts. The electrons' is −4d/n⁴ along a principal axis, from the second-harmonic tensor d that was calculated with the piezoelectricity. In pm/V, with the light's pairs xx, yy, zz, yz, xz and xy as rows and the field along x, y and z as columns, it is:

```
 0.108  -0.390  -0.002
 0.238   1.052   0.002
-0.305  -0.097   0.001
 0.002   0.002  -0.088
-0.002   0.001  -0.292
-0.391   0.210   0.002
```

The ions' part comes from modes that both carry a dipole p and have a Raman tensor R. A field E moves the mode by p·E/ω², which changes ε∞ by 4πR/V times that. The dipoles and tensors are those calculated for the infrared and Raman spectra. Each mode gives the following to r₂₂, the largest entry of the whole, and to its own largest entry, in pm/V:

| cm⁻¹ | Symmetry | Size of p (e/√amu) | Size of R (Å²/√amu) | To r₂₂ | Its largest |
| --- | --- | --- | --- | --- | --- |
| 30.2 | A″ | 0.0857 | 0.137 | 0.0000 | 0.4716 |
| 55.4 | A″ | 0.0253 | 0.130 | 0.0000 | 0.0378 |
| 55.7 | A′ | 0.1417 | 0.170 | 0.2206 | 0.2206 |
| 60.5 | A′ | 0.2414 | 0.275 | 0.0950 | 0.7262 |
| 67.0 | A′ | 0.2044 | 0.227 | 0.1301 | 0.3721 |
| 80.2 | A″ | 0.0126 | 0.122 | 0.0000 | 0.0094 |
| 87.5 | A′ | 0.2386 | 0.205 | 0.1174 | 0.3796 |
| 90.9 | A″ | 0.0619 | 0.091 | 0.0000 | 0.0324 |
| 94.2 | A′ | 0.1390 | 0.141 | 0.0126 | 0.1060 |
| 95.6 | A′ | 0.1553 | 0.298 | -0.0824 | 0.2422 |
| 95.6 | A″ | 0.1339 | 0.136 | 0.0000 | 0.0929 |
| 100.0 | A″ | 0.2031 | 0.136 | 0.0000 | 0.1131 |
| 101.6 | A′ | 0.2521 | 0.192 | -0.1065 | 0.2024 |
| 101.6 | A″ | 0.0244 | 0.144 | 0.0000 | 0.0134 |
| 108.3 | A″ | 0.0736 | 0.036 | 0.0000 | 0.0086 |
| 110.6 | A″ | 0.1709 | 0.069 | 0.0000 | 0.0467 |
| 114.9 | A′ | 0.1510 | 0.503 | 0.1671 | 0.1926 |
| 117.0 | A″ | 0.0498 | 0.133 | 0.0000 | 0.0232 |
| 118.9 | A′ | 0.1775 | 0.129 | 0.0167 | 0.0959 |
| 122.5 | A″ | 0.1354 | 0.050 | 0.0000 | 0.0217 |
| 126.4 | A′ | 0.1657 | 0.218 | 0.0184 | 0.1427 |
| 129.8 | A′ | 0.1185 | 0.407 | 0.0059 | 0.1401 |
| 131.0 | A″ | 0.0553 | 0.088 | 0.0000 | 0.0135 |
| 138.0 | A″ | 0.0495 | 0.074 | 0.0000 | 0.0086 |
| 140.5 | A″ | 0.0480 | 0.114 | 0.0000 | 0.0120 |
| 141.8 | A′ | 0.0560 | 0.250 | 0.0033 | 0.0324 |
| 147.2 | A′ | 0.0948 | 0.393 | 0.0638 | 0.0643 |
| 151.2 | A′ | 0.1830 | 0.333 | 0.1105 | 0.1105 |
| 152.2 | A″ | 0.0000 | 0.025 | 0.0000 | 0.0000 |
| 153.2 | A′ | 0.2809 | 0.429 | -0.0549 | 0.2332 |
| 155.8 | A″ | 0.1906 | 0.084 | 0.0000 | 0.0233 |
| 162.5 | A′ | 0.2395 | 0.115 | 0.0115 | 0.0409 |
| 162.9 | A″ | 0.1615 | 0.045 | 0.0000 | 0.0097 |
| 163.6 | A′ | 0.3854 | 0.585 | 0.0964 | 0.4564 |
| 169.3 | A′ | 0.4016 | 0.149 | 0.0153 | 0.1303 |
| 170.1 | A″ | 0.0153 | 0.245 | 0.0000 | 0.0061 |
| 175.0 | A″ | 0.3059 | 0.107 | 0.0000 | 0.0515 |
| 175.7 | A′ | 0.2816 | 0.228 | 0.0008 | 0.1286 |
| 180.6 | A′ | 0.4242 | 0.344 | -0.0519 | 0.1915 |
| 181.4 | A″ | 0.2691 | 0.153 | 0.0000 | 0.0541 |
| 185.1 | A′ | 0.3965 | 0.142 | 0.0561 | 0.0628 |
| 188.0 | A″ | 0.0011 | 0.114 | 0.0000 | 0.0002 |
| 188.3 | A′ | 0.3253 | 0.266 | -0.0167 | 0.1185 |
| 195.5 | A″ | 0.1911 | 0.069 | 0.0000 | 0.0166 |
| 205.6 | A″ | 0.4189 | 0.124 | 0.0000 | 0.0587 |
| 206.2 | A′ | 0.1843 | 0.257 | 0.0025 | 0.0478 |
| 207.2 | A′ | 0.5414 | 0.492 | -0.0022 | 0.3372 |
| 211.2 | A″ | 0.3549 | 0.129 | 0.0000 | 0.0496 |
| 215.6 | A′ | 0.4418 | 0.376 | 0.1925 | 0.1925 |
| 219.4 | A′ | 0.6054 | 0.416 | 0.0348 | 0.1891 |
| 222.9 | A″ | 0.0609 | 0.154 | 0.0000 | 0.0080 |
| 231.0 | A″ | 0.2484 | 0.168 | 0.0000 | 0.0345 |
| 233.7 | A′ | 0.1457 | 0.351 | -0.0218 | 0.0541 |
| 240.9 | A′ | 0.5935 | 0.381 | 0.0020 | 0.2689 |
| 241.3 | A″ | 0.1764 | 0.241 | 0.0000 | 0.0336 |
| 242.5 | A″ | 0.7164 | 0.293 | 0.0000 | 0.1699 |
| 248.9 | A′ | 0.3779 | 0.549 | 0.0690 | 0.1131 |
| 260.3 | A′ | 0.2429 | 0.340 | -0.0055 | 0.0669 |
| 267.6 | A″ | 1.0473 | 0.157 | 0.0000 | 0.1102 |
| 270.5 | A″ | 0.6390 | 0.227 | 0.0000 | 0.0853 |
| 272.6 | A″ | 0.0508 | 0.382 | 0.0000 | 0.0126 |
| 274.7 | A′ | 0.2591 | 0.355 | -0.0047 | 0.0518 |
| 286.3 | A″ | 0.3174 | 0.303 | 0.0000 | 0.0456 |
| 288.8 | A′ | 0.1016 | 0.636 | -0.0002 | 0.0322 |
| 291.4 | A″ | 0.3356 | 0.245 | 0.0000 | 0.0465 |
| 294.9 | A′ | 0.2437 | 0.553 | 0.0003 | 0.0460 |
| 300.4 | A″ | 0.1813 | 0.170 | 0.0000 | 0.0119 |
| 300.7 | A′ | 0.4203 | 0.478 | 0.0303 | 0.0896 |
| 304.0 | A′ | 0.5707 | 0.553 | -0.0349 | 0.0975 |
| 307.8 | A″ | 0.0278 | 0.363 | 0.0000 | 0.0051 |
| 314.0 | A″ | 0.2579 | 0.329 | 0.0000 | 0.0292 |
| 317.1 | A′ | 0.4850 | 0.444 | -0.1082 | 0.1082 |
| 323.1 | A″ | 0.0482 | 0.446 | 0.0000 | 0.0100 |
| 324.7 | A′ | 0.4703 | 0.303 | 0.0071 | 0.0751 |
| 325.9 | A′ | 0.6125 | 0.478 | 0.0882 | 0.1377 |
| 329.2 | A″ | 0.0875 | 0.189 | 0.0000 | 0.0073 |
| 335.6 | A′ | 0.3006 | 0.609 | 0.0026 | 0.0719 |
| 338.7 | A″ | 0.4026 | 0.613 | 0.0000 | 0.0916 |
| 342.1 | A′ | 0.7589 | 0.464 | 0.0750 | 0.1555 |
| 343.5 | A″ | 0.0806 | 0.417 | 0.0000 | 0.0106 |
| 348.2 | A′ | 0.1910 | 0.597 | -0.0145 | 0.0339 |
| 350.7 | A″ | 0.1265 | 0.225 | 0.0000 | 0.0081 |
| 357.0 | A′ | 0.5155 | 1.104 | 0.1466 | 0.1466 |
| 358.1 | A″ | 0.3717 | 0.289 | 0.0000 | 0.0361 |
| 364.6 | A′ | 0.6301 | 0.644 | 0.0103 | 0.1267 |
| 365.2 | A″ | 0.2570 | 0.217 | 0.0000 | 0.0192 |
| 370.8 | A′ | 0.1907 | 0.612 | -0.0054 | 0.0451 |
| 374.2 | A″ | 0.1641 | 0.368 | 0.0000 | 0.0175 |
| 375.0 | A″ | 0.0350 | 0.126 | 0.0000 | 0.0013 |
| 380.1 | A′ | 0.5413 | 0.660 | 0.1026 | 0.1026 |
| 388.2 | A′ | 0.0270 | 1.446 | 0.0003 | 0.0098 |
| 394.6 | A′ | 0.3115 | 0.795 | 0.0267 | 0.0765 |
| 398.7 | A″ | 0.2619 | 0.164 | 0.0000 | 0.0117 |
| 402.5 | A′ | 0.3982 | 0.913 | 0.0039 | 0.1104 |
| 406.0 | A″ | 0.0389 | 0.339 | 0.0000 | 0.0029 |
| 412.3 | A′ | 0.1774 | 0.574 | 0.0043 | 0.0237 |
| 413.3 | A″ | 0.4496 | 0.203 | 0.0000 | 0.0207 |
| 417.9 | A′ | 0.5323 | 0.392 | 0.0112 | 0.0500 |
| 417.9 | A″ | 0.6023 | 0.484 | 0.0000 | 0.0769 |
| 435.6 | A′ | 0.6345 | 0.995 | -0.0278 | 0.1983 |
| 436.9 | A″ | 0.1692 | 0.529 | 0.0000 | 0.0170 |
| 438.3 | A′ | 0.7366 | 1.005 | 0.1048 | 0.2228 |
| 445.1 | A″ | 0.3600 | 0.614 | 0.0000 | 0.0535 |
| 447.5 | A′ | 0.4192 | 0.565 | -0.0124 | 0.0495 |
| 451.3 | A″ | 0.3112 | 0.728 | 0.0000 | 0.0534 |
| 457.1 | A″ | 0.4070 | 0.111 | 0.0000 | 0.0102 |
| 467.5 | A′ | 0.2938 | 0.484 | 0.0200 | 0.0200 |
| 477.3 | A″ | 0.0118 | 0.673 | 0.0000 | 0.0014 |
| 488.3 | A′ | 0.2743 | 1.020 | 0.0454 | 0.0466 |
| 493.5 | A″ | 0.0978 | 0.487 | 0.0000 | 0.0092 |
| 506.5 | A″ | 0.2469 | 0.168 | 0.0000 | 0.0075 |
| 513.8 | A′ | 0.2065 | 0.356 | 0.0035 | 0.0126 |
| 519.0 | A′ | 0.5068 | 0.713 | 0.0115 | 0.0496 |
| 519.3 | A″ | 0.0557 | 0.335 | 0.0000 | 0.0033 |
| 537.0 | A″ | 0.0133 | 0.539 | 0.0000 | 0.0012 |
| 543.8 | A′ | 0.3621 | 0.851 | 0.0282 | 0.0472 |
| 562.6 | A″ | 0.0318 | 0.594 | 0.0000 | 0.0028 |
| 592.6 | A′ | 1.1711 | 0.348 | 0.0725 | 0.0725 |
| 616.5 | A″ | 0.2280 | 0.413 | 0.0000 | 0.0092 |
| 687.2 | A″ | 0.2149 | 0.817 | 0.0000 | 0.0180 |
| 702.2 | A′ | 0.8152 | 1.361 | 0.1384 | 0.1384 |
| 733.2 | A″ | 0.8580 | 0.262 | 0.0000 | 0.0181 |
| 745.8 | A′ | 0.4732 | 1.016 | 0.0254 | 0.0355 |
| 759.9 | A′ | 1.7235 | 0.788 | 0.0197 | 0.1037 |
| 780.2 | A′ | 0.1559 | 1.602 | -0.0019 | 0.0168 |
| 811.1 | A″ | 0.2186 | 0.504 | 0.0000 | 0.0071 |
| 818.1 | A″ | 0.3340 | 1.151 | 0.0000 | 0.0262 |
| 845.5 | A′ | 1.1026 | 0.952 | 0.0908 | 0.0908 |
| 863.5 | A″ | 0.5010 | 0.293 | 0.0000 | 0.0086 |

Together with the electrons' part, the tensor at zero strain is:

```
 0.704  -1.304  -0.004
 0.947   3.013   0.006
-0.617  -1.144  -0.003
 0.001   0.006  -0.554
-0.002   0.003   0.062
 0.443   1.328   0.000
```

So r₂₂ is 1.052 from the electrons plus 1.961 from the ions, or 3.013 pm/V. The bound on d gives an error of 0.022, an error of 0.13 Å² in each atom's Raman slopes 0.127, the tests of the frequencies 0.008 and the error of ε∞ 0.033, which is 0.133 in quadrature. A slow field also strains the crystal, which adds a part that isn't included. The light's frequency is taken as zero.

The error bars are numerical, and rounded up. They leave out the functional's own error, which is usually the larger, and all effects of temperature.
